# Thermal expansion and heat capacity: Cs8Sr2Mn2HgPb3Br24, polymorph S754

The nominal charges in Cs8Sr2Mn2HgPb3Br24 are Cs +1, Sr +2, Mn +2, Hg +2, Pb +2 and Br -1.

Thermal expansion and heat capacity of polymorph S754, from harmonic phonons in the learned potential
| At 300 K | Value | Error bar | The bar covers |
| --- | --- | --- | --- |
| Volume expansion, first order (10⁻⁶/K) | 97.2 | ±24.3 | supercell, mesh and strain; the two theories |
| Volume expansion, quasi-harmonic over volume (10⁻⁶/K) | 121.5 | ±24.5 | the two theories; the fit's range |
| Grüneisen parameter, αBV/Cv | 1.75 | ±0.44 | supercell, mesh and strain; the two theories |
| Cp (J/(K mol of atoms)) | 25.90 | ±0.70 | supercell, mesh and strain; the expansion's bar |
| Vibrational entropy (J/(K mol of atoms)) | 54.55 | ±0.16 | supercell, mesh and strain |
| Static bulk modulus (GPa) | 20.2 | ±0.1 | supercell, mesh and strain |
| Bulk modulus, quasi-harmonic over volume (GPa) | 15.9 | ±0.2 | the fit's range |
| Cp (J/(g K)) | 0.253 | ±0.007 | supercell, mesh and strain; the expansion's bar |
| Debye temperature of the hot limit, from the mean square frequency (K) | 169 | not calculated | nothing |

Linear expansion of S754 at 300 K, to first order (10⁻⁶/K)
| Run | Along a | Along b | Along c | Least principal value | Middle | Greatest |
| --- | --- | --- | --- | --- | --- | --- |
| Main | 31.3 | 58.5 | 14.1 | 6.9 | 26.7 | 63.5 |
| Repeated with other settings | 36.2 | 53.7 | 14.2 | 7.3 | 35.3 | 55.0 |

Against temperature
| T (K) | Volume expansion, first order (10⁻⁶/K) | Volume expansion, quasi-harmonic over volume (10⁻⁶/K) | Cp, first order (J/(g K)) | Bulk modulus, quasi-harmonic over volume (GPa) |
| --- | --- | --- | --- | --- |
| 100 | 89.4 | 94.0 | 0.219 | 18.8 |
| 200 | 95.9 | 109.5 | 0.244 | 17.4 |
| 300 | 97.2 | 121.5 | 0.253 | 15.9 |
| 400 | 97.7 | none | 0.260 | none |

Sources of the error bar on the first-order volume expansion of S754, added in quadrature
| Source | Arithmetic | Change (10⁻⁶/K) |
| --- | --- | --- |
| supercell, mesh and strain | 97.55 − 97.19 | 0.36 |
| the two theories | 121.53 − 97.19 | 24.34 |

Limits and warnings
No bar covers anharmonicity beyond the quasi-harmonic level or the functional's error.
For these phonons DFT's structure of S754 was relaxed afresh in the learned potential, which changed it by −2.4% in volume and up to 1.49 Å in an atom's place. The phonons are those of the result, which can differ from the search's structure too.
In the learned potential S754 doesn't keep DFT's structure (Cm). Relaxed and then shaken, it falls by a further 8.0 meV per atom to a distorted one (P1), and its phonons are those of that structure.
With the force constants interpolated between the supercell's own wave vectors, S754 has imaginary modes down to 0.24i THz, which are left out of any sum that meets them. At q = (3/4, 0, −1/4) in the conventional cell's reciprocal axes, interpolation gives 0.24i THz, and a supercell that holds that wave vector gives 0.34 THz. So that mode is an artefact of the interpolation.
The potential has no spins, so magnetic order, its heat capacity and its coupling to the lattice are left out.
In S754 52% of the rms force at 300 K isn't harmonic, so its values at that temperature and above are rough.
No separate long-range electric term is added to the phonons, so the splitting of longitudinal from transverse optical modes is missing at Γ and rough near it.
Values above room temperature assume that the phase survives.

Wall time and hardware
The relaxation and the phonons at rest, under strain and at each volume, with their tests, in the learned potential, for S754 (40 atoms in the cell): 13 s on one H100 and 20 CPU cores, both shared with up to five other calculations.


The route over volume fits a parabola to the phonons' free energy and entropy. On the same volumes, other polynomials give:
| T (K) | Fit | Volume expansion (10⁻⁶/K) | Bulk modulus (GPa) |
| --- | --- | --- | --- |
| 300 | Parabola, as above | 121.5 | 15.9 |
| 300 | Cubic | 133.8 | 14.8 |
| 300 | Quartic | 142.0 | 14.1 |
So these quasi-harmonic values hang on the fit's order, which no bar covers. The higher orders also follow the noise more, so they
  don't replace the parabola's.